# A search for the easiest hydrolysis for F1-1: V2Fe5Te2S8

Its self-consistent runs, the preliminary ones and those for corrections included. Energies and band edges depend on the cutoff and k-points, and different programs and functionals share no zero
| Program | Functional | Cutoff (eV) | Cell | Å³/atom | k-points | Energy (eV) | Pressure (GPa) | Largest force (eV/Å) |
| --- | --- | --- | --- | --- | --- | --- | --- | --- |
| VASP | r2scan+rvv10 (spin) | 500 | Fe6S8 | 16.269 | 4 | −158.91670 |  | 0.9313 |
| VASP | r2scan+rvv10 (spin) | 600 | Fe6S8 | 15.592 | 8 | −159.92249 | −0.213 | 0.0031 |
| VASP | r2scan+rvv10 | 500 | Fe6S8 | 15.592 | 10 | −156.68921 |  | 0.6202 |
| VASP | r2scan+rvv10 (spin) | 500 | Fe6S8 | 15.592 | 10 | −159.51996 |  | 0.0082 |
| VASP | r2scan+rvv10 (spin) | 500 | Fe6S8 | 15.592 | 10 | −160.17467 |  | 1.4764 |
| VASP | r2scan+rvv10 (spin) | 500 | Fe6S8 | 15.592 | 18 | −159.67316 |  | 0.8451 |
| VASP | r2scan+rvv10 (spin) | 500 | Fe6S8 | 17.793 | 10 | −158.78542 |  | 0.7354 |
| VASP | r2scan+rvv10 (spin) | 500 | Fe6S8 | 17.793 | 18 | −160.02282 |  | 1.1803 |
| VASP | r2scan+rvv10 (spin) | 500 | Fe6S8 | 17.793 | 10 | −160.78484 |  | 1.4932 |
| VASP | r2scan+rvv10 (spin) | 600 | Fe6S8 | 17.087 | 8 | −161.89169 | −0.050 | 0.0349 |
| VASP | r2scan+rvv10 (spin) | 600 | Fe6S8 | 17.512 | 6 | −161.05106 | −0.081 | 0.0157 |
| VASP | r2scan+rvv10 (spin) | 600 | Fe6S8 | 17.087 | 16 | −161.87799 | −0.087 | 0.0466 |
| VASP | r2scan+rvv10 (spin) | 500 | Fe6S8 | 17.087 | 10 | −158.84342 |  | 0.7031 |
| VASP | r2scan+rvv10 (spin) | 500 | Fe6S8 | 17.087 | 18 | −160.27618 |  | 0.5996 |
| VASP | r2scan+rvv10 (spin) | 500 | Fe6S8 | 17.087 | 10 | −161.47447 |  | 0.0453 |
| VASP | r2scan+rvv10 (spin) | 500 | Fe2S2 | 16.540 | 15 | −47.19116 |  | 0.0726 |
| VASP | r2scan+rvv10 | 600 | Fe2S2 | 15.735 | 20 | −47.35589 | −0.056 | 0.0219 |
| VASP | r2scan+rvv10 (spin) | 500 | Fe2S2 | 15.735 | 50 | −47.21983 |  | 0.0350 |
| VASP | r2scan+rvv10 | 500 | Fe2S2 | 15.735 | 50 | −47.21983 |  | 0.0337 |
| VASP | r2scan+rvv10 (spin) | 500 | Fe2S2 | 15.735 | 50 | −47.40445 |  | 1.5891 |
| VASP | r2scan+rvv10 (spin) | 500 | Fe4S4 | 15.735 | 30 | −94.43985 |  | 0.0347 |
| VASP | r2scan+rvv10 (spin) | 500 | Fe4S4 | 15.735 | 40 | −95.10844 |  | 1.6238 |
| VASP | r2scan+rvv10 | 500 | Fe2S2 | 15.735 | 54 | −47.21665 |  | 0.0380 |
| VASP | r2scan+rvv10 (spin) | 500 | Fe4S4 | 15.735 | 30 | −94.81575 |  | 1.5783 |
| VASP | r2scan+rvv10 (spin) | 500 | Fe4S4 | 15.735 | 45 | −95.12417 |  | 1.6124 |
| VASP | r2scan+rvv10 (spin) | 500 | Fe8S8 | 15.735 | 27 | −190.23337 |  | 1.6284 |
| VASP | r2scan+rvv10 (spin) | 500 | Fe4S4 | 15.735 | 78 | −94.49008 |  | 1.6600 |
| VASP | r2scan+rvv10 | 500 | Fe2S2 | 15.735 | 63 | −47.21607 |  | 0.0411 |
| VASP | r2scan+rvv10 (spin) | 500 | Fe4S4 | 15.735 | 82 | −94.48104 |  | 1.6890 |
| VASP | r2scan+rvv10 | 500 | Fe2S2 | 15.735 | 65 | −47.21327 |  | 0.0480 |
| VASP | r2scan+rvv10 (spin) | 500 | Fe2S2 | 17.956 | 48 | −47.05715 |  | 1.8665 |
| VASP | r2scan+rvv10 (spin) | 500 | Fe2S2 | 17.956 | 48 | −47.71382 |  | 0.4787 |
| VASP | r2scan+rvv10 (spin) | 500 | Fe4S4 | 17.956 | 30 | −94.11042 |  | 1.8939 |
| VASP | r2scan+rvv10 (spin) | 500 | Fe2S2 | 17.956 | 50 | −47.05807 |  | 1.8288 |
| VASP | r2scan+rvv10 (spin) | 600 | Fe4S4 | 18.279 | 18 | −96.54855 | 0.004 | 0.0096 |
| VASP | r2scan+rvv10 (spin) | 600 | Fe4S4 | 18.279 | 11 | −96.54821 | 0.003 | 0.0034 |
| VASP | r2scan+rvv10 (spin) | 600 | Fe8S8 | 18.603 | 12 | −193.07725 | −0.002 | 0.0049 |
| VASP | r2scan+rvv10 (spin) | 600 | Fe8S8 | 18.410 | 8 | −193.07425 | −0.035 | 0.0027 |
| VASP | r2scan+rvv10 (spin) | 600 | Fe4S4 | 19.238 | 12 | −95.10505 | 0.019 | 0.0152 |
| VASP | r2scan+rvv10 (spin) | 600 | Fe2S2 | 19.301 | 18 | −47.54560 | −0.026 | 0.0068 |
| VASP | r2scan+rvv10 (spin) | 600 | Fe4S4 | 18.279 | 33 | −96.54934 | 0.181 | 0.0046 |
| VASP | r2scan+rvv10 (spin) | 600 | Fe8S8 | 18.410 | 21 | −193.08060 | 0.380 | 0.0046 |
| VASP | r2scan+rvv10 (spin) | 600 | Fe2S2 | 19.301 | 144 | −47.54356 | 0.067 | 0.0083 |
| VASP | r2scan+rvv10 (spin) | 500 | Fe2S2 | 16.540 | 50 | −47.19962 |  | 0.1126 |
| VASP | r2scan+rvv10 (spin) | 500 | Fe2S2 | 16.540 | 50 | −47.38967 |  | 1.6910 |
| VASP | r2scan+rvv10 (spin) | 500 | Fe4S4 | 16.540 | 30 | −94.40617 |  | 0.1336 |
| VASP | r2scan+rvv10 (spin) | 500 | Fe2S2 | 16.540 | 50 | −47.20304 |  | 0.1330 |
| VASP | r2scan+rvv10 (spin) | 500 | Fe2S2 | 18.292 | 48 | −47.27648 |  | 1.1820 |
| VASP | r2scan+rvv10 (spin) | 500 | Fe2S2 | 18.292 | 48 | −47.50644 |  | 0.3012 |
| VASP | r2scan+rvv10 (spin) | 500 | Fe4S4 | 18.292 | 30 | −94.54496 |  | 1.2073 |
| VASP | r2scan+rvv10 (spin) | 500 | Fe2S2 | 18.292 | 50 | −47.27543 |  | 1.1453 |
| VASP | r2scan+rvv10 (spin) | 500 | Fe4S4 | 18.292 | 40 | −96.24207 |  | 0.0171 |
| VASP | r2scan+rvv10 (spin) | 500 | Fe2S2 | 18.292 | 54 | −47.27430 |  | 1.1670 |
| VASP | r2scan+rvv10 (spin) | 500 | Fe4S4 | 18.292 | 48 | −96.22469 |  | 0.0304 |
| VASP | r2scan+rvv10 (spin) | 500 | V3S4 | 15.619 | 18 | −87.43169 |  | 0.1229 |
| VASP | r2scan+rvv10 (spin) | 600 | V3S4 | 15.398 | 28 | −87.49429 | 0.214 | 0.0212 |
| VASP | r2scan+rvv10 | 500 | V3S4 | 15.398 | 72 | −86.66699 |  | 0.4260 |
| VASP | r2scan+rvv10 (spin) | 500 | V3S4 | 15.398 | 72 | −87.43700 |  | 0.0322 |
| VASP | r2scan+rvv10 (spin) | 500 | V3S4 | 15.398 | 72 | −87.43701 |  | 0.0338 |
| VASP | r2scan+rvv10 (spin) | 500 | V3S4 | 15.398 | 72 | −87.57552 |  | 1.1070 |
| VASP | r2scan+rvv10 (spin) | 500 | V6S8 | 15.398 | 76 | −174.94963 |  | 1.0558 |
| VASP | r2scan+rvv10 (spin) | 500 | V3S4 | 15.398 | 86 | −87.43517 |  | 0.0458 |
| VASP | r2scan+rvv10 (spin) | 500 | V6S8 | 15.398 | 39 | −175.02250 |  | 0.9478 |
| VASP | r2scan+rvv10 (spin) | 500 | V3S4 | 15.398 | 69 | −87.43676 |  | 0.0250 |
| VASP | r2scan+rvv10 (spin) | 500 | V6S8 | 15.398 | 39 | −175.12804 |  | 0.9928 |
| VASP | r2scan+rvv10 (spin) | 500 | V6S8 | 15.398 | 39 | −175.00931 |  | 0.9322 |
| VASP | r2scan+rvv10 (spin) | 500 | V3S4 | 15.398 | 72 | −87.43658 |  | 0.0267 |
| VASP | r2scan+rvv10 (spin) | 500 | V6S8 | 15.398 | 39 | −175.19979 |  | 1.0973 |
| VASP | r2scan+rvv10 (spin) | 600 | V6S8 | 16.236 | 17 | −175.80263 | −0.069 | 0.0398 |
| VASP | r2scan+rvv10 (spin) | 600 | V3S4 | 16.229 | 28 | −87.86032 | 0.015 | 0.0074 |
| VASP | r2scan+rvv10 (spin) | 600 | V6S8 | 16.236 | 64 | −175.79962 | 0.059 | 0.0532 |
| VASP | r2scan+rvv10 (spin) | 600 | V3S4 | 16.229 | 128 | −87.85828 | 0.017 | 0.0144 |
| VASP | r2scan+rvv10 (spin) | 500 | V3S4 | 16.236 | 72 | −87.49651 |  | 0.4027 |
| VASP | r2scan+rvv10 (spin) | 500 | V3S4 | 16.236 | 72 | −87.65059 |  | 0.2638 |
| VASP | r2scan+rvv10 (spin) | 500 | V6S8 | 16.236 | 61 | −175.90091 |  | 0.1601 |
| VASP | r2scan+rvv10 (spin) | 500 | V3S4 | 16.236 | 72 | −87.49583 |  | 0.4192 |
| VASP | r2scan+rvv10 (spin) | 500 | V6S8 | 16.236 | 39 | −175.70222 |  | 0.0556 |
| VASP | r2scan+rvv10 (spin) | 500 | V3S4 | 16.236 | 72 | −87.49751 |  | 0.4132 |
| VASP | r2scan+rvv10 (spin) | 500 | V6S8 | 16.236 | 61 | −175.67522 |  | 0.2681 |
| VASP | r2scan+rvv10 (spin) | 500 | V6S8 | 16.236 | 39 | −175.46253 |  | 0.2250 |
| VASP | r2scan+rvv10 (spin) | 500 | V3S4 | 16.236 | 69 | −87.45611 |  | 0.1293 |
| VASP | r2scan+rvv10 (spin) | 600 | V6S8 | 16.410 | 26 | −176.06628 | −0.019 | 0.0154 |
| VASP | r2scan+rvv10 (spin) | 600 | V6S8 | 16.410 | 61 | −176.06334 | 0.084 | 0.0100 |
| VASP | r2scan+rvv10 (spin) | 600 | V6S8 | 16.410 | 112 | −176.06371 | 0.087 | 0.0105 |
| VASP | r2scan+rvv10 | 600 | O1H2 | 650.000 | 1 | −15.06425 | −0.002 | 0.0013 |
| VASP | r2scan+rvv10 | 600 | O1H2 | 650.000 | 1 | −15.06426 | −0.002 | 0.0012 |
| VASP | r2scan+rvv10 | 600 | S1H2 | 650.000 | 1 | −14.82476 | −0.001 | 0.0001 |
| VASP | r2scan+rvv10 | 600 | S1H2 | 650.000 | 1 | −14.82476 | −0.001 | 0.0002 |
| VASP | r2scan+rvv10 (spin) | 500 | V4O6 | 10.055 | 17 | −124.83839 |  | 0.1043 |
| VASP | r2scan+rvv10 (spin) | 600 | V4O6 | 9.929 | 23 | −124.89388 | 0.063 | 0.0098 |
| VASP | r2scan+rvv10 | 500 | V4O6 | 9.929 | 40 | −122.35826 |  | 0.6751 |
| VASP | r2scan+rvv10 (spin) | 500 | V4O6 | 9.929 | 40 | −124.84101 |  | 0.0179 |
| VASP | r2scan+rvv10 (spin) | 500 | V4O6 | 9.929 | 40 | −124.65167 |  | 0.3548 |
| VASP | r2scan+rvv10 (spin) | 500 | V4O6 | 9.929 | 40 | −124.71620 |  | 0.3271 |
| VASP | r2scan+rvv10 (spin) | 500 | V4O6 | 9.929 | 40 | −124.72509 |  | 0.3461 |
| VASP | r2scan+rvv10 (spin) | 500 | V8O12 | 9.929 | 26 | −249.75419 |  | 0.2964 |
| VASP | r2scan+rvv10 (spin) | 500 | V4O6 | 9.929 | 44 | −124.84137 |  | 0.0168 |
| VASP | r2scan+rvv10 (spin) | 500 | V8O12 | 9.929 | 26 | −249.69994 |  | 0.3798 |
| VASP | r2scan+rvv10 (spin) | 500 | V8O12 | 9.929 | 26 | −249.47617 |  | 0.4846 |
| VASP | r2scan+rvv10 (spin) | 600 | V8O12 | 9.792 | 14 | −249.95290 | 0.000 | 0.0130 |
| VASP | r2scan+rvv10 (spin) | 600 | V8O12 | 9.826 | 14 | −249.88004 | 0.151 | 0.0254 |
| VASP | r2scan+rvv10 (spin) | 600 | V8O12 | 9.792 | 73 | −249.95339 | −0.002 | 0.0189 |
| VASP | r2scan+rvv10 (spin) | 600 | V8O12 | 9.826 | 73 | −249.87248 | 0.066 | 0.0405 |
| VASP | r2scan+rvv10 (spin) | 500 | Fe8S10 | 20.422 | 7 | −204.31222 |  | 1.2635 |
| VASP | r2scan+rvv10 (spin) | 600 | Fe8S10 | 20.537 | 8 | −205.99288 | −0.099 | 0.0217 |
| VASP | r2scan+rvv10 (spin) | 600 | Fe8S10 | 20.421 | 8 | −205.99525 | −0.011 | 0.0039 |
| VASP | r2scan+rvv10 | 500 | Fe8S10 | 20.421 | 15 | −198.58175 |  | 2.6217 |
| VASP | r2scan+rvv10 (spin) | 500 | Fe8S10 | 20.421 | 15 | −205.41716 |  | 0.0158 |
| VASP | r2scan+rvv10 (spin) | 500 | Fe8S10 | 20.421 | 15 | −208.82818 |  | 0.6551 |
| VASP | r2scan+rvv10 (spin) | 500 | Fe8S10 | 20.421 | 15 | −207.76555 |  | 0.6885 |
| VASP | r2scan+rvv10 (spin) | 500 | Fe8S10 | 20.421 | 15 | −207.32694 |  | 0.7886 |
| VASP | r2scan+rvv10 (spin) | 500 | Fe16S20 | 20.421 | 9 | −417.63861 |  | 0.6643 |
| VASP | r2scan+rvv10 (spin) | 500 | Fe16S20 | 20.421 | 9 | −414.64846 |  | 0.7975 |
| VASP | r2scan+rvv10 | 600 | Fe8S10 | 16.954 | 8 | −205.42536 | 0.077 | 0.0398 |
| VASP | r2scan+rvv10 | 600 | Fe8S10 | 16.921 | 8 | −205.42448 | −0.084 | 0.0056 |
| VASP | r2scan+rvv10 (spin) | 600 | Fe8S10 | 19.933 | 7 | −209.68754 | −0.081 | 0.0239 |
| VASP | r2scan+rvv10 (spin) | 600 | Fe8S10 | 19.933 | 12 | −209.68928 | 0.085 | 0.0242 |
| VASP | r2scan+rvv10 (spin) | 600 | Fe8S10 | 20.421 | 26 | −205.97393 | 0.236 | 0.0233 |
| VASP | r2scan+rvv10 (spin) | 500 | Fe8S10 | 20.422 | 15 | −204.30762 |  | 1.3189 |
| VASP | r2scan+rvv10 (spin) | 500 | Fe8S10 | 20.422 | 15 | −208.44736 |  | 0.9405 |
| VASP | r2scan+rvv10 (spin) | 500 | Fe8S10 | 20.422 | 15 | −206.96830 |  | 1.4971 |
| VASP | r2scan+rvv10 (spin) | 600 | Fe8S10 | 20.029 | 7 | −209.68567 | −0.054 | 0.0123 |
| VASP | r2scan+rvv10 (spin) | 600 | Fe8S10 | 19.924 | 7 | −209.68762 | −0.017 | 0.0051 |
| VASP | r2scan+rvv10 (spin) | 500 | Fe2Te4 | 21.140 | 16 | −131.23444 |  | 0.5169 |
| VASP | r2scan+rvv10 (spin) | 600 | Fe2Te4 | 20.952 | 18 | −132.02258 | −0.067 | 0.0096 |
| VASP | r2scan+rvv10 (spin) | 600 | Fe2Te4 | 23.264 | 18 | −131.69921 | −0.024 | 0.0227 |
| VASP | r2scan+rvv10 | 600 | Fe2Te4 | 20.952 | 48 | −132.01880 | −0.030 | 0.0059 |
| VASP | r2scan+rvv10 | 600 | Fe2Te4 | 20.952 | 39 | −132.01936 | −0.055 | 0.0066 |
| VASP | r2scan+rvv10 (spin) | 500 | V6O10 | 10.182 | 12 | −196.06986 |  | 0.2201 |
| VASP | r2scan+rvv10 (spin) | 600 | V6O10 | 10.033 | 21 | −196.24395 | 0.038 | 0.0096 |
| VASP | r2scan+rvv10 | 500 | V6O10 | 10.033 | 31 | −192.45354 |  | 0.8273 |
| VASP | r2scan+rvv10 (spin) | 500 | V6O10 | 10.033 | 31 | −196.14934 |  | 0.0194 |
| VASP | r2scan+rvv10 (spin) | 500 | V6O10 | 10.033 | 31 | −195.53276 |  | 0.4488 |
| VASP | r2scan+rvv10 (spin) | 500 | V6O10 | 10.033 | 31 | −195.33160 |  | 0.2623 |
| VASP | r2scan+rvv10 (spin) | 500 | V6O10 | 10.033 | 31 | −195.69936 |  | 0.7804 |
| VASP | r2scan+rvv10 (spin) | 500 | V12O20 | 10.033 | 31 | −391.61152 |  | 0.6937 |
| VASP | r2scan+rvv10 (spin) | 500 | V6O10 | 10.033 | 39 | −196.15126 |  | 0.0224 |
| VASP | r2scan+rvv10 (spin) | 500 | V12O20 | 10.033 | 18 | −391.33540 |  | 0.1558 |
| VASP | r2scan+rvv10 (spin) | 600 | V12O20 | 10.060 | 10 | −392.02482 | −0.015 | 0.0286 |
| VASP | r2scan+rvv10 (spin) | 600 | V12O20 | 10.060 | 82 | −392.02475 | 0.011 | 0.0293 |
| VASP | r2scan+rvv10 (spin) | 600 | V6O10 | 10.033 | 93 | −196.24256 | 0.086 | 0.0223 |
